# Inelastic neutron scattering: Ba2AuF7, polymorph S6

The nominal charges in Ba2AuF7 are Ba +2, Au +3 and F -1.

Inelastic neutron scattering of polymorph S6: peaks of a powder's coherent one-phonon spectrum at 20 K, from the learned potential's phonons, averaged over Q from 2 to 10 1/Å
A peak is a bin, 1.04 meV wide, that stands over three combined standard errors above the dip between it and any higher one. The search starts after the first bin that lies wholly above 0.1 THz, and at most the ten highest are listed.
| Energy (meV) | THz | S (fm² per meV and atom) | Standard error of S over ten batches of directions |
| --- | --- | --- | --- |
| 4.7 | 1.13 | 0.2932 | ±0.0106 |
| 20.2 | 4.89 | 0.1314 | ±0.0027 |
| 29.6 | 7.15 | 0.1124 | ±0.0022 |
| 32.7 | 7.90 | 0.0879 | ±0.0020 |
| 34.8 | 8.41 | 0.0948 | ±0.0015 |
| 36.8 | 8.91 | 0.0736 | ±0.0021 |
| 42.0 | 10.16 | 0.0464 | ±0.0007 |
| 71.1 | 17.19 | 0.0323 | ±0.0010 |
| 74.2 | 17.94 | 0.0437 | ±0.0009 |

Limits and warnings
The bars cover the sampling alone. Incoherent scattering, absorption, scattering by several phonons and the modes' widths are left out, as is which Q and E an instrument can reach.
In S6 52% of the rms force at 600 K isn't harmonic, so its values at that temperature and above are rough.
For Ba in S6 47% of the rms force isn't harmonic at 300 K, so that element's motion is rough from there.
No separate long-range electric term is added to the phonons, so the splitting of longitudinal from transverse optical modes is missing at Γ and rough near it.

Wall time and hardware
The phonons, the pair distributions and the neutron spectra together, in the learned potential, for S6 (20 atoms in the cell): 9 s on one H100 and 20 CPU cores, both shared with up to five other calculations.
